# Adsorption by DFT for S1: CaNi5Sn3

Its self-consistent runs, the preliminary ones and those for corrections included. Energies and band edges depend on the cutoff and k-points, and different programs and functionals share no zero. A gap that is reported also takes in k-points off these meshes
| Program | Functional | Cutoff (eV) | Cell | Å³/atom | k-points | Energy (eV) | Band edges on its mesh (eV) | Pressure (GPa) | Largest force (eV/Å) |
| --- | --- | --- | --- | --- | --- | --- | --- | --- | --- |
| Our DFT code | r2scan+rvv10 | 500 | Ca2Ni10Sn6 | 16.226 | 12 | −98310.54847 |  | −0.069 | 0.0751 |
| Our DFT code | r2scan+rvv10 | 500 | Ca2Ni10Sn6 | 16.221 | 25 | −98310.60580 |  | 0.002 | 0.0032 |
| Our DFT code | r2scan+rvv10 | 500 | Ca2Ni10Sn6 | 16.221 | 49 | −98310.61241 |  | 0.008 | 0.0157 |
| Our DFT code | r2scan+rvv10 | 500 | Sn6Ni10Ca2 | 47.563 | 15 | −98304.72681 |  | −0.517 | 0.0049 |
| Our DFT code | r2scan+rvv10 | 500 | Sn12Ni20Ca4O1 | 46.277 | 5 | −197178.35568 |  | −0.512 | 0.4250 |
| Our DFT code | r2scan+rvv10 | 500 | Sn12Ni20Ca4O1 | 46.277 | 5 | −197177.99644 |  | −0.449 | 0.4523 |
| Our DFT code | r2scan+rvv10 | 500 | Sn12Ni20Ca4O1 | 46.277 | 5 | −197178.37044 |  | −0.479 | 0.3931 |
| Our DFT code | r2scan+rvv10 | 500 | Sn12Ni20Ca4O1 | 46.277 | 5 | −197178.02502 |  | −0.456 | 0.3948 |
| Our DFT code | r2scan+rvv10 | 500 | Sn12Ni20Ca4O1 | 46.277 | 13 | −197178.47629 |  | −0.482 | 0.4040 |
| Our DFT code | r2scan+rvv10 | 500 | Sn12Ni20Ca4 | 47.563 | 9 | −196609.44999 |  | −0.517 | 0.0138 |
| Our DFT code | r2scan+rvv10 | 500 | Sn12Ni20Ca4 | 47.563 | 5 | −196609.33203 |  | −0.533 | 0.0463 |
| Our DFT code | r2scan+rvv10 | 500 | Sn12Ni20Ca4 | 47.563 | 4 | −196609.32990 |  | −0.508 | 0.0489 |
| Our DFT code | r2scan+rvv10 | 500 | Sn12Ni20Ca4 | 47.563 | 4 | −196609.33172 |  | −0.528 | 0.0457 |
| Our DFT code | r2scan+rvv10 | 500 | O1H2 | 650.000 | 1 | −599.93122 | −7.5152 −0.2824 | −0.000 | 0.0027 |
| Our DFT code | r2scan+rvv10 | 500 | H2 | 975.000 | 1 | −31.80139 | −10.7587 0.1264 | 0.000 | 0.0089 |
| Our DFT code | r2scan+rvv10 | 500 | O1C1 | 975.000 | 1 | −817.71846 | −9.3263 −1.5222 | 0.000 | 0.0030 |

Further known sources of error: the slab's atoms that were held still.
